# A search for the first reaction for S2: HfMo3F22

Its self-consistent runs, the preliminary ones and those for corrections included. Energies and band edges depend on the cutoff and k-points, and different programs and functionals share no zero
| Program | Functional | Cutoff (eV) | Cell | Å³/atom | k-points | Energy (eV) | Pressure (GPa) | Largest force (eV/Å) |
| --- | --- | --- | --- | --- | --- | --- | --- | --- |
| VASP | r2scan+rvv10 (spin) | 500 | Hf4F16 | 11.810 | 11 | −317.80547 |  | 0.0531 |
| VASP | r2scan+rvv10 | 600 | Hf4F16 | 11.557 | 6 | −317.78259 | 0.008 | 0.0222 |
| VASP | r2scan+rvv10 | 600 | Hf4F16 | 11.557 | 32 | −317.78367 | 0.045 | 0.0213 |
| VASP | r2scan+rvv10 (spin) | 500 | Mo4F24 | 13.980 | 8 | −249.80265 |  | 0.0553 |
| VASP | r2scan+rvv10 | 600 | Mo4F24 | 13.336 | 6 | −249.78988 | −0.036 | 0.0077 |
| VASP | r2scan+rvv10 | 600 | Mo4F24 | 13.336 | 16 | −249.79214 | 0.004 | 0.0087 |
| VASP | r2scan+rvv10 (spin) | 500 | Hf6F24 | 12.062 | 8 | −476.41559 |  | 0.1046 |
| VASP | r2scan+rvv10 | 600 | Hf6F24 | 11.857 | 6 | −476.40001 | 0.163 | 0.0254 |
| VASP | r2scan+rvv10 | 600 | Hf6F24 | 11.857 | 21 | −476.40094 | 0.191 | 0.0243 |
| VASP | r2scan+rvv10 (spin) | 500 | Mg4O8 | 9.434 | 8 | −85.56784 |  | 0.1088 |
| VASP | r2scan+rvv10 | 600 | Mg4O8 | 9.289 | 6 | −85.58660 | 0.085 | 0.0065 |
| VASP | r2scan+rvv10 | 600 | Mg4O8 | 9.289 | 22 | −85.58614 | 0.089 | 0.0067 |
| VASP | r2scan+rvv10 (spin) | 500 | Mg1O1 | 9.263 | 16 | −15.89598 |  | 0.0000 |
| VASP | r2scan+rvv10 | 600 | Mg1O1 | 9.173 | 16 | −15.89379 | 0.041 | 0.0000 |
| VASP | r2scan+rvv10 | 600 | Mg1O1 | 9.173 | 47 | −15.89402 | 0.042 | 0.0000 |
| VASP | r2scan+rvv10 (spin) | 500 | Mg12O12 | 9.341 | 7 | −189.66485 |  | 0.0317 |
| VASP | r2scan+rvv10 | 600 | Mg12O12 | 9.227 | 6 | −189.64492 | 0.024 | 0.0032 |
| VASP | r2scan+rvv10 | 600 | Mg12O12 | 9.227 | 14 | −189.64770 | 0.016 | 0.0028 |
| VASP | r2scan+rvv10 (spin) | 500 | Mg8O8 | 9.372 | 8 | −126.07959 |  | 0.0653 |
| VASP | r2scan+rvv10 | 600 | Mg8O8 | 9.251 | 8 | −126.07333 | 0.035 | 0.0068 |
| VASP | r2scan+rvv10 | 600 | Mg8O8 | 9.251 | 21 | −126.07379 | 0.041 | 0.0067 |
| VASP | r2scan+rvv10 (spin) | 500 | Mg2F4 | 10.788 | 20 | −42.61829 |  | 0.0567 |
| VASP | r2scan+rvv10 | 600 | Mg2F4 | 10.663 | 16 | −42.62235 | −0.072 | 0.0026 |
| VASP | r2scan+rvv10 | 600 | Mg2F4 | 10.663 | 63 | −42.62247 | −0.071 | 0.0030 |
| VASP | r2scan+rvv10 (spin) | 500 | Mo8O8F32 | 14.613 | 5 | −475.73958 |  | 0.2583 |
| VASP | r2scan+rvv10 | 600 | Mo8O8F32 | 13.992 | 4 | −475.67397 | 0.100 | 0.0321 |
| VASP | r2scan+rvv10 | 600 | Mo8O8F32 | 13.992 | 17 | −475.67705 | 0.097 | 0.0324 |
| VASP | r2scan+rvv10 (spin) | 500 | Hf8F32 | 11.915 | 6 | −635.57654 |  | 0.0982 |
| VASP | r2scan+rvv10 | 600 | Hf8F32 | 11.664 | 4 | −635.54712 | 0.129 | 0.0127 |
| VASP | r2scan+rvv10 | 600 | Hf8F32 | 11.664 | 12 | −635.54594 | 0.142 | 0.0129 |
| VASP | r2scan+rvv10 (spin) | 500 | Mg2F4 | 10.794 | 15 | −42.63151 |  | 0.0286 |
| VASP | r2scan+rvv10 | 600 | Mg2F4 | 10.663 | 12 | −42.62252 | −0.068 | 0.0003 |
| VASP | r2scan+rvv10 | 600 | Mg2F4 | 10.663 | 42 | −42.62253 | −0.066 | 0.0005 |
